# A pull to the peak of the stress for S1: K4CrIr2O8

Its self-consistent runs, the preliminary ones and those for corrections included. Energies and band edges depend on the cutoff and k-points, and different programs and functionals share no zero. A gap that is reported also takes in k-points off these meshes
| Program | Functional | Cutoff (eV) | Cell | Å³/atom | k-points | Energy (eV) | Band edges on its mesh (eV) | Pressure (GPa) | Largest force (eV/Å) |
| --- | --- | --- | --- | --- | --- | --- | --- | --- | --- |
| Our DFT code | r2scan+rvv10 (spin) | 500 | K8Cr2Ir4O16 | 17.651 | 13 | −75978.69231 |  | −0.274 | 0.7822 |
| Our DFT code | r2scan+rvv10 (spin) | 500 | K8Cr2Ir4O16 | 17.586 | 20 | −75978.71454 | 6.6844 7.1002 | 0.001 | 0.0066 |
| Our DFT code | r2scan+rvv10 (spin) | 500 | K8Cr2Ir4O16 | 17.586 | 68 | −75978.71456 | 6.6845 7.1001 | 0.001 | 0.0066 |
| Our DFT code | r2scan+rvv10 (spin) | 500 | K8Cr2Ir4O16 | 17.586 | 37 | −75978.71459 | 6.6813 7.1014 | 0.001 | 0.0066 |
| Our DFT code | r2scan+rvv10 (spin) | 500 | K8Cr2Ir4O16 | 17.663 | 37 | −75978.70777 | 6.6458 7.0606 | 0.091 | 0.0008 |
| Our DFT code | r2scan+rvv10 (spin) | 500 | K8Cr2Ir4O16 | 17.840 | 37 | −75978.69511 | 6.5216 6.9271 | −0.556 | 0.0022 |
| Our DFT code | r2scan+rvv10 (spin) | 500 | K8Cr2Ir4O16 | 17.840 | 37 | −75978.69856 | 6.5617 6.9807 | −0.254 | 0.0018 |
| Our DFT code | r2scan+rvv10 (spin) | 500 | K8Cr2Ir4O16 | 17.662 | 37 | −75978.69749 | 6.6534 7.0663 | 0.133 | 0.0010 |
| Our DFT code | r2scan+rvv10 (spin) | 500 | K8Cr2Ir4O16 | 17.708 | 37 | −75978.71031 | 6.6129 7.0261 | −0.080 | 0.0024 |
| Our DFT code | r2scan+rvv10 (spin) | 500 | K8Cr2Ir4O16 | 18.064 | 37 | −75978.65749 | 6.4230 6.8212 | −0.251 | 0.0008 |
| Our DFT code | r2scan+rvv10 (spin) | 500 | K8Cr2Ir4O16 | 18.073 | 37 | −75978.65754 | 6.4176 6.8155 | −0.276 | 0.0011 |
| Our DFT code | r2scan+rvv10 (spin) | 500 | K8Cr2Ir4O16 | 18.544 | 37 | −75978.50464 |  | −0.451 | 0.0016 |
| Our DFT code | r2scan+rvv10 (spin) | 500 | K8Cr2Ir4O16 | 18.567 | 37 | −75978.50479 |  | −0.501 | 0.0015 |
| Our DFT code | r2scan+rvv10 (spin) | 500 | K8Cr2Ir4O16 | 19.044 | 37 | −75978.27644 |  | −0.616 | 0.0010 |
| Our DFT code | r2scan+rvv10 (spin) | 500 | K8Cr2Ir4O16 | 19.072 | 37 | −75978.27673 |  | −0.671 | 0.0009 |
| Our DFT code | r2scan+rvv10 (spin) | 500 | K8Cr2Ir4O16 | 19.561 | 37 | −75977.99597 |  | −0.791 | 0.0007 |
| Our DFT code | r2scan+rvv10 (spin) | 500 | K8Cr2Ir4O16 | 19.577 | 37 | −75977.99624 |  | −0.794 | 0.0007 |
| Our DFT code | r2scan+rvv10 (spin) | 500 | K8Cr2Ir4O16 | 19.582 | 37 | −75977.99627 |  | −0.791 | 0.0009 |
| Our DFT code | r2scan+rvv10 (spin) | 500 | K8Cr2Ir4O16 | 20.077 | 37 | −75977.67741 |  | −0.976 | 0.0013 |
| Our DFT code | r2scan+rvv10 (spin) | 500 | K8Cr2Ir4O16 | 20.052 | 37 | −75977.67881 |  | −0.902 | 0.0008 |
| Our DFT code | r2scan+rvv10 (spin) | 500 | K8Cr2Ir4O16 | 20.058 | 37 | −75977.67891 |  | −0.889 | 0.0018 |
| Our DFT code | r2scan+rvv10 (spin) | 500 | K8Cr2Ir4O16 | 20.519 | 37 | −75977.32850 |  | −1.021 | 0.0016 |
| Our DFT code | r2scan+rvv10 (spin) | 500 | K8Cr2Ir4O16 | 20.523 | 37 | −75977.33025 |  | −0.980 | 0.0005 |
| Our DFT code | r2scan+rvv10 (spin) | 500 | K8Cr2Ir4O16 | 20.536 | 37 | −75977.48580 |  | −0.659 | 0.0013 |
| Our DFT code | r2scan+rvv10 (spin) | 500 | K8Cr2Ir4O16 | 20.520 | 37 | −75977.48898 |  | −0.627 | 0.0012 |
| Our DFT code | r2scan+rvv10 (spin) | 500 | K8Cr2Ir4O16 | 20.250 | 37 | −75977.53898 |  | −0.471 | 0.0008 |
| Our DFT code | r2scan+rvv10 (spin) | 500 | K8Cr2Ir4O16 | 19.857 | 37 | −75977.56432 |  | −0.189 | 0.0006 |
| Our DFT code | r2scan+rvv10 (spin) | 500 | K8Cr2Ir4O16 | 19.842 | 37 | −75977.56523 |  | −0.179 | 0.0012 |
| Our DFT code | r2scan+rvv10 (spin) | 500 | K8Cr2Ir4O16 | 19.824 | 37 | −75977.56542 |  | −0.159 | 0.0017 |
| Our DFT code | r2scan+rvv10 (spin) | 500 | K8Cr2Ir4O16 | 19.822 | 37 | −75977.84184 |  | −0.831 | 0.0007 |
| Our DFT code | r2scan+rvv10 (spin) | 500 | K8Cr2Ir4O16 | 19.826 | 37 | −75977.84184 |  | −0.839 | 0.0025 |
| Our DFT code | r2scan+rvv10 (spin) | 500 | K8Cr2Ir4O16 | 20.290 | 37 | −75977.50779 |  | −0.955 | 0.0017 |
| Our DFT code | r2scan+rvv10 (spin) | 500 | K8Cr2Ir4O16 | 20.292 | 37 | −75977.50807 |  | −0.934 | 0.0003 |
| Our DFT code | r2scan+rvv10 (spin) | 500 | K8Cr2Ir4O16 | 20.175 | 37 | −75977.59446 |  | −0.912 | 0.0008 |
| Our DFT code | r2scan+rvv10 (spin) | 500 | K8Cr2Ir4O16 | 20.408 | 37 | −75977.41992 |  | −0.959 | 0.0007 |
